# Phonons of LuGa2 in DFT: LuGa2W3

Calculated with VASP (r²SCAN+rVV10) and phonopy.

## The displacements

| Run | Atom | Displacement (Å) | Energy above the undisplaced cell (meV) | Restoring force over displacement (eV/Å²) | Electronic steps |
| --- | --- | --- | --- | --- | --- |
| 1 | Ga 1 | −0.0155 0.0126 −0.0000 | 1.24 | 7.102 | 26 |
| 2 | Ga 1 | 0.0000 −0.0130 −0.0152 | 1.50 | 5.130 | 40 |
| 3 | Lu 33 | 0.0094 −0.0152 −0.0089 | 1.20 | 7.486 | 27 |
| 4 | Ga 1 | 0.0155 −0.0126 0.0000 | 1.52 | 6.563 | 23 |
| 5 | Ga 1 | −0.0000 0.0130 0.0152 | 0.56 | 5.318 | 50 |
| 6 | Lu 33 | −0.0094 0.0152 0.0089 | 1.82 | 7.485 | 32 |

## The run that the report quotes

```
DAV:  20    -0.979891506153E+03   -0.49268E-04   -0.21842E-05 13160   0.164E-02    0.160E-02
DAV:  21    -0.979891524854E+03   -0.18701E-04   -0.29265E-06 11600   0.131E-02    0.412E-02
DAV:  22    -0.979891489548E+03    0.35306E-04   -0.32316E-06 11712   0.264E-02    0.100E-02
DAV:  23    -0.979891493561E+03   -0.40126E-05   -0.61800E-07  9312   0.283E-02    0.102E-02
DAV:  24    -0.979891504154E+03   -0.10593E-04   -0.10417E-06  9248   0.468E-02    0.185E-02
DAV:  25    -0.979891493135E+03    0.11020E-04   -0.12885E-06  9792   0.119E-02    0.445E-03
DAV:  26    -0.979891492832E+03    0.30283E-06   -0.25935E-06 11508   0.442E-03
   1 F= -.97989149E+03 E0= -.97982693E+03  d E =-.129116E+00
```

```
  FREE ENERGIE OF THE ION-ELECTRON SYSTEM (eV)
  ---------------------------------------------------
  free  energy   TOTEN  =      -979.89149283 eV

  energy  without entropy=     -979.76237680  energy(sigma->0) =     -979.82693481
 POSITION                                       TOTAL-FORCE (eV/Angst)
 -----------------------------------------------------------------------------------
     -6.26886     -0.32388     -5.25962         0.140335     -0.034869      0.021450
     -2.08445     -7.11828      2.70146         0.002549      0.016944      0.021131
     -6.25335     -0.33650      2.70146         0.006980      0.017389      0.020409
      0.00000     -3.72739     -1.27908         0.006281      0.018241      0.020718
     -4.16890     -3.72739      6.68200         0.006430      0.016636      0.019912
      0.00000    -10.50916     -1.27908         0.006365      0.018238      0.020301
     -2.08445     -7.11828     -5.25962         0.004402      0.019243      0.018712
     -4.16890     -3.72739     -1.27908         0.006702      0.016780      0.018819
     -6.25335      0.33650     -2.70146        -0.006968     -0.018225     -0.013664
     -2.08445     -6.44528      5.25962        -0.006417     -0.017008     -0.019612
     -6.25335      0.33650      5.25962        -0.006402     -0.018721     -0.019889
      0.00000     -3.05439      1.27908        -0.004721     -0.019363     -0.019759
     -4.16890     -3.05439     -6.68200        -0.009284     -0.012402     -0.017300
      0.00000     -9.83616      1.27908        -0.006528     -0.018237     -0.020645
     -2.08445     -6.44528     -2.70146        -0.005959     -0.017544     -0.019840
     -4.16890     -3.05439      1.27908        -0.005989     -0.017049     -0.018558
     -4.16890     -7.11828      1.27908        -0.035119      0.013238      0.006301
      0.00000     -7.11828      1.27908         0.005761      0.015796     -0.019971
     -4.16890     -0.33650      1.27908         0.005659      0.017399     -0.019463
     -6.25335     -3.72739      5.25962         0.005792      0.019393     -0.018476
     -2.08445     -3.72739      5.25962         0.006612      0.017166     -0.019469
     -6.25335     -3.72739     -2.70146         0.005808      0.019419     -0.019908
      0.00000     -7.11828     -6.68200        -0.034676      0.013616     -0.048694
     -2.08445     -3.72739     -2.70146         0.005390      0.018425     -0.019655
      0.00000     -6.44528     -1.27908        -0.006260     -0.016630      0.019540
     -4.16890      0.33650     -1.27908        -0.006018     -0.018324      0.019612
      0.00000     -6.44528      6.68200        -0.005886     -0.016296      0.018836
     -2.08445     -3.05439      2.70146        -0.005816     -0.017982      0.020330
     -6.25335     -3.05439     -5.25962        -0.005809     -0.000807      0.018264
     -2.08445     -3.05439     -5.25962        -0.005947     -0.018057      0.019290
     -4.16890     -6.44528     -1.27908        -0.006133     -0.018519      0.021456
     -6.25335     -3.05439      2.70146        -0.006601     -0.014164      0.020654
      0.00000     -5.08633     -4.44485        -0.018851      0.018020     -0.024991
     -4.16890     -5.08633      3.51623        -0.004061     -0.000866     -0.034180
      0.00000     -5.08633      3.51623        -0.000495      0.000493     -0.031741
     -2.08445     -1.69544     -0.46431        -0.000863      0.000624     -0.032155
     -6.25335     -1.69544      7.49678         0.000480      0.001571     -0.029291
     -2.08445     -8.47722     -0.46431        -0.000009     -0.001170     -0.031540
     -4.16890     -5.08633     -4.44485        -0.000190      0.001215     -0.032161
     -6.25335     -1.69544     -0.46431        -0.000012      0.000337     -0.031199
     -4.16890     -1.69544     -3.51623        -0.014838      0.009771      0.016295
      0.00000     -8.47722      4.44485         0.001090     -0.000059      0.031939
     -4.16890     -1.69544      4.44485        -0.001466     -0.000139      0.031456
     -6.25335      1.69544      0.46431        -0.001215      0.000564      0.031953
     -2.08445     -5.08633     -7.49678        -0.002098      0.000806      0.032590
     -6.25335     -5.08633      0.46431         0.001587      0.007306      0.024481
      0.00000     -8.47722     -3.51623        -0.003286     -0.003958      0.036916
     -2.08445     -5.08633      0.46431        -0.000307      0.001757      0.030795
 -----------------------------------------------------------------------------------
    total drift:                               -0.000101     -0.000448     -0.002260
```

## Frequencies at the wave vectors that the supercell holds, in THz

(0.000, 0.500, 0.500): 1.97 2.77 2.85 2.97 2.98 2.98 3.25 3.30 3.34 3.48 3.91 4.34 4.72 4.77 5.28 6.13 6.88 7.02

(0.250, −0.125, −0.375): 2.07 2.11 2.38 2.38 2.94 3.11 3.21 3.25 3.58 3.88 4.13 4.16 4.21 4.76 5.87 5.94 6.82 6.87

(0.500, −0.250, 0.250): 2.25 2.40 2.50 2.53 2.64 2.86 2.92 2.99 3.38 3.55 4.27 4.29 4.50 5.10 6.24 6.40 6.56 6.63
